# A search for hops corrected by DFT for S1: Cr2Se2O7

Its self-consistent runs
| Program | Functional | Cutoff (eV) | Cell | Å³/atom | k-points | Energy (eV) | Pressure (GPa) | Largest force (eV/Å) |
| --- | --- | --- | --- | --- | --- | --- | --- | --- |
| VASP | r2scan+rvv10 (spin) | 600 | Cr12Se12O41 | 12.705 | 1 | −703.91740 | −0.353 | 0.3611 |
| VASP | r2scan+rvv10 (spin) | 600 | Cr12Se12O41 | 12.705 | 1 | −703.95485 | −0.309 | 0.1079 |
| VASP | r2scan+rvv10 (spin) | 600 | Cr12Se12O41 | 12.705 | 1 | −703.81876 | −0.392 | 0.3143 |
| VASP | r2scan+rvv10 (spin) | 600 | Cr12Se12O41 | 12.705 | 1 | −703.86476 | −0.308 | 0.1193 |
| VASP | r2scan+rvv10 (spin) | 600 | Cr12Se12O41 | 12.705 | 1 | −703.61971 | −0.812 | 0.3855 |
| VASP | r2scan+rvv10 (spin) | 600 | Cr12Se12O41 | 12.705 | 1 | −703.66611 | −0.857 | 0.1853 |
| VASP | r2scan+rvv10 (spin) | 600 | Cr12Se12O41 | 12.705 | 1 | −701.68557 | −0.742 | 0.6630 |
| VASP | r2scan+rvv10 (spin) | 600 | Cr12Se12O41 | 12.705 | 1 | −701.77690 | −0.636 | 1.0248 |
| VASP | r2scan+rvv10 (spin) | 600 | Cr12Se12O41 | 12.705 | 1 | −701.87985 | −0.512 | 0.5582 |
| VASP | r2scan+rvv10 (spin) | 600 | Cr12Se12O41 | 12.705 | 1 | −701.81777 | −0.350 | 0.5716 |
| VASP | r2scan+rvv10 (spin) | 600 | Cr12Se12O41 | 12.705 | 1 | −701.79051 | −0.554 | 0.4634 |
| VASP | r2scan+rvv10 (spin) | 600 | Cr12Se12O41 | 12.705 | 1 | −701.87940 | −0.409 | 0.5332 |
| VASP | r2scan+rvv10 (spin) | 600 | Cr12Se12O41 | 12.705 | 1 | −701.87256 | −0.466 | 0.3521 |
| VASP | r2scan+rvv10 (spin) | 600 | Cr12Se12O41 | 12.705 | 1 | −701.85319 | −0.492 | 0.5496 |
| VASP | r2scan+rvv10 (spin) | 600 | Cr12Se12O41 | 12.705 | 1 | −701.86265 | −0.457 | 0.1145 |
| VASP | r2scan+rvv10 (spin) | 600 | Cr12Se12O41 | 12.705 | 1 | −701.85963 | −0.351 | 1.3456 |
| VASP | r2scan+rvv10 (spin) | 600 | Cr12Se12O41 | 12.705 | 1 | −701.86539 | −0.477 | 0.2104 |
| VASP | r2scan+rvv10 (spin) | 600 | Cr12Se12O41 | 12.705 | 1 | −701.53375 | −0.097 | 1.2084 |
| VASP | r2scan+rvv10 (spin) | 600 | Cr12Se12O41 | 12.705 | 1 | −701.62543 | −0.065 | 0.2903 |
| VASP | r2scan+rvv10 (spin) | 600 | Cr12Se12O41 | 12.705 | 1 | −701.64444 | 0.124 | 0.1006 |
| VASP | r2scan+rvv10 (spin) | 600 | Cr12Se12O41 | 12.705 | 1 | −701.65543 | 0.094 | 0.3593 |
| VASP | r2scan+rvv10 (spin) | 600 | Cr12Se12O41 | 12.705 | 1 | −701.60736 | −0.456 | 1.1256 |
| VASP | r2scan+rvv10 (spin) | 600 | Cr12Se12O41 | 12.705 | 1 | −701.74766 | −0.219 | 0.6275 |
| VASP | r2scan+rvv10 (spin) | 600 | Cr12Se12O41 | 12.705 | 1 | −701.77666 | −0.112 | 0.2382 |
| VASP | r2scan+rvv10 (spin) | 600 | Cr12Se12O41 | 12.705 | 1 | −701.88633 | −0.240 | 1.2328 |
| VASP | r2scan+rvv10 (spin) | 600 | Cr12Se12O41 | 12.705 | 1 | −699.94789 | 0.675 | 1.3841 |
| VASP | r2scan+rvv10 (spin) | 600 | Cr12Se12O41 | 12.705 | 1 | −700.20902 | 0.546 | 0.7417 |
| VASP | r2scan+rvv10 (spin) | 600 | Cr12Se12O41 | 12.705 | 1 | −700.33479 | 0.780 | 0.8126 |
| VASP | r2scan+rvv10 (spin) | 600 | Cr12Se12O41 | 12.705 | 1 | −700.38010 | 0.607 | 0.3327 |
| VASP | r2scan+rvv10 (spin) | 600 | Cr12Se12O41 | 12.705 | 1 | −700.37274 | 0.767 | 0.5310 |
| VASP | r2scan+rvv10 (spin) | 600 | Cr12Se12O41 | 12.705 | 1 | −700.37896 | 0.683 | 0.0813 |
| VASP | r2scan+rvv10 (spin) | 600 | Cr12Se12O41 | 12.705 | 1 | −700.42263 | 0.563 | 0.7426 |
| VASP | r2scan+rvv10 (spin) | 600 | Cr12Se12O41 | 12.705 | 1 | −700.80477 | 0.048 | 0.7811 |
| VASP | r2scan+rvv10 (spin) | 600 | Cr12Se12O41 | 12.705 | 1 | −700.98678 | −0.030 | 0.5461 |
| VASP | r2scan+rvv10 (spin) | 600 | Cr12Se12O41 | 12.705 | 1 | −701.01763 | 0.105 | 0.2047 |
| VASP | r2scan+rvv10 (spin) | 600 | Cr12Se12O41 | 12.705 | 1 | −701.20649 | 0.026 | 1.8181 |
